# Thermal expansion and heat capacity: Np5Ge4F28, polymorph F2

The nominal charges in Np5Ge4F28 are Np +4, Ge +2 and F -1.

Thermal expansion and heat capacity of polymorph F2, from harmonic phonons in PET-OMat
Polymorph F2's values are those of ordering F2-1 (P1, 37 atoms) alone. It stands for 100% of the weight at 300 K, which is its own and that of any other orderings that weren't calculated and are assigned to it. It is periodic, so disorder among the sites isn't included.
| At 300 K | Value | Error bar | The bar covers |
| --- | --- | --- | --- |
| Volume expansion, first order (10⁻⁶/K) | 42.3 | ±18.9 | supercell, mesh and strain; the two theories |
| Grüneisen parameter, αBV/Cv | 0.44 | ±0.20 | supercell, mesh and strain; the two theories |
| Cp (J/(K mol of atoms)) | 22.80 | ±0.15 | supercell, mesh and strain; the expansion's bar |
| Vibrational entropy (J/(K mol of atoms)) | 31.74 | ±0.16 | supercell, mesh and strain |
| Static bulk modulus (GPa) | 22.5 | ±0.1 | supercell, mesh and strain |
| Cp (J/(g K)) | 0.420 | ±0.003 | supercell, mesh and strain; the expansion's bar |
| Debye temperature of the hot limit, from the mean square frequency (K) | 458 | not calculated | nothing |

Linear expansion of F2 at 300 K, to first order (10⁻⁶/K)
| Run | Along a | Along b | Along c | Least principal value | Middle | Greatest |
| --- | --- | --- | --- | --- | --- | --- |
| Main | 35.0 | 1.1 | −3.1 | −44.7 | 32.4 | 54.6 |
| Repeated with other settings | 26.6 | 3.1 | 4.1 | −64.4 | 23.2 | 89.2 |

Against temperature
| T (K) | Volume expansion, first order (10⁻⁶/K) | Volume expansion, quasi-harmonic over volume (10⁻⁶/K) | Cp, first order (J/(g K)) | Bulk modulus, quasi-harmonic over volume (GPa) |
| --- | --- | --- | --- | --- |
| 100 | 23.1 | 37.6 | 0.253 | 21.9 |
| 200 | 37.5 | 52.4 | 0.375 | 21.5 |
| 300 | 42.3 | none | 0.420 | none |
| 400 | 44.3 | none | 0.441 | none |
| 600 | 45.9 | none | 0.461 | none |

Sources of the error bar on the first-order volume expansion of F2, added in quadrature
| Source | Arithmetic | Change (10⁻⁶/K) |
| --- | --- | --- |
| supercell, mesh and strain | 47.95 − 42.31 | 5.64 |
| the two theories | (55.50 − 40.47) × 300/250 | 18.04 |

Limits and warnings
No bar covers anharmonicity beyond the quasi-harmonic level or the functional's error.
Even at 100 K the two routes give 23.1 and 37.6 × 10⁻⁶/K for F2, so their difference may be partly numerical.
For these phonons DFT's structure of F2 was relaxed afresh in PET-OMat, which changed it by 11.0% in volume and up to 0.62 Å in an atom's place. The phonons are those of the result, which can differ from the search's structure too.
The potential has no spins, so magnetic order, its heat capacity and its coupling to the lattice are left out.
In F2 46% of the rms force at 300 K isn't harmonic, so its values at that temperature and above are rough.
No separate long-range electric term is added to the phonons, so the splitting of longitudinal from transverse optical modes is missing at Γ and rough near it.
Values above room temperature assume that the phase survives.

Potential
The potential here is PET-OMat (pet-omat-s v1.0.0), an open one that learned PBE and covers these elements. It has no spin–orbit coupling, and no bar covers that. Np is given a mass of 237.05, and the heat and damage of radioactive decay are left out.

Wall time and hardware
The relaxation and the phonons at rest, under strain and at each volume, with their tests, in PET-OMat, for F2 (37 atoms in the cell): 1,428 s on 60 CPU cores, of which the potential used 32.
